# Searches of neighbouring compositions: KTl2Zn12Ag6Au3F36

DFT here is VASP in r²SCAN+rVV10. “The potential” is a learned interatomic potential.

KTlZn4Ag2AuF13, as DFT relaxed it:
Cm; a 8.097, b 7.920, c 18.543, α 90.0, β 93.1, γ 90.0
K 2a 0.603 0.500 0.000
K 2a 0.102 0.500 0.001
Tl 2a 0.631 0.500 0.225
Tl 2a 0.131 0.500 0.222
Zn 4b 0.817 0.752 0.682
Zn 4b 0.867 0.749 0.110
Zn 4b 0.894 0.750 0.335
Zn 4b 0.843 0.752 0.891
Ag 2a 0.063 0.500 0.582
Ag 2a 0.578 0.500 0.788
Ag 2a 0.159 0.500 0.434
Ag 2a 0.079 0.500 0.787
Au 4b 0.103 0.813 0.510
F 4b 0.066 0.282 0.681
F 4b 0.832 0.812 0.785
F 2a 0.331 0.500 0.908
F 2a 0.866 0.500 0.111
F 4b 0.881 0.746 0.223
F 4b 0.900 0.798 0.444
F 2a 0.326 0.500 0.651
F 2a 0.901 0.500 0.348
F 4b 0.094 0.768 0.889
F 4b 0.145 0.261 0.339
F 4b 0.855 0.731 0.000
F 4b 0.117 0.249 0.107
F 4b 0.805 0.677 0.577
F 2a 0.367 0.500 0.105
F 2a 0.801 0.500 0.711
F 2a 0.391 0.500 0.326
F 2a 0.862 0.500 0.877
K has 12 F at 2.59–3.18 Å; Tl has 12 F at 2.77–3.08 Å; Zn has 6 F at 1.97–2.09 Å; Ag has 5 to 9 F at 2.36–2.97 Å; Au has 2 F at 2.00 Å.

The relaxation of KTlZn4Ag2AuF13 on the coarser k-mesh, printed by the script:
step   energy/eV  volume/Å³  force/(eV/Å)  pressure/GPa  cycles
   1  -531.58666    596.998        0.4253          0.09      33
   2  -531.57516    585.126        0.4101         1.631      15
   3  -531.63226    592.785        0.0993         -0.11      14
   4  -531.63435    592.711        0.0547         0.119      14
   5  -531.63701    593.525        0.0417        -0.004      14
   6   -531.6367    593.506        0.0432         0.005      15
   7  -531.63724    593.688        0.0212        -0.024      17

VASP's OSZICAR for KTlZn4Ag2AuF13, on the final 4×4×2 k-mesh:
       N       E                     dE             d eps       ncg     rms          rms(c)
DAV:   1    -0.534812226413E+03   -0.53481E+03   -0.17359E+01 12792   0.153E+02    0.128E+01
DAV:   2    -0.532203663871E+03    0.26086E+01   -0.44711E+01 13176   0.103E+02    0.101E+01
DAV:   3    -0.531963448409E+03    0.24022E+00   -0.68268E+00 13456   0.317E+01    0.692E+00
DAV:   4    -0.531629203148E+03    0.33425E+00   -0.15924E+00 13520   0.243E+01    0.176E+00
DAV:   5    -0.531649726846E+03   -0.20524E-01   -0.79979E-01 14376   0.893E+00    0.108E+00
DAV:   6    -0.531638964527E+03    0.10762E-01   -0.20115E-01 11528   0.697E+00    0.529E-01
DAV:   7    -0.531638100319E+03    0.86421E-03   -0.92381E-02 12152   0.455E+00    0.305E-01
DAV:   8    -0.531639608396E+03   -0.15081E-02   -0.34394E-02 11592   0.263E+00    0.279E-01
DAV:   9    -0.531639254749E+03    0.35365E-03   -0.80130E-03 13736   0.168E+00    0.213E-01
DAV:  10    -0.531638179820E+03    0.10749E-02   -0.34943E-03 13848   0.116E+00    0.629E-02
DAV:  11    -0.531638561141E+03   -0.38132E-03   -0.45807E-03 11744   0.527E-01    0.591E-02
DAV:  12    -0.531638559337E+03    0.18042E-05   -0.40003E-04 10368   0.290E-01    0.286E-02
DAV:  13    -0.531638581055E+03   -0.21717E-04   -0.93188E-05  9584   0.228E-01    0.106E-02
DAV:  14    -0.531638596412E+03   -0.15358E-04   -0.82074E-05  7872   0.925E-02    0.775E-03
DAV:  15    -0.531638596347E+03    0.65455E-07   -0.19876E-05  5600   0.796E-02
   1 F= -.53163860E+03 E0= -.53163860E+03  d E =-.464674E-14

KZnF3, as DFT relaxed it:
Pm-3m; a 4.032, b 4.032, c 4.032, α 90.0, β 90.0, γ 90.0
K 1a 0.000 0.000 0.000
Zn 1b 0.500 0.500 0.500
F 3c 0.000 0.500 0.500
K has 12 F at 2.85 Å; Zn has 6 F at 2.02 Å.

The relaxation of KZnF3 on the coarser k-mesh, printed by the script:
step  energy/eV  volume/Å³  force/(eV/Å)  pressure/GPa  cycles
   1  -39.42423     66.034             0        -0.708       8
   2  -39.42586     65.527             0        -0.048      12

VASP's OSZICAR for KZnF3, on the final 6×6×6 k-mesh:
       N       E                     dE             d eps       ncg     rms          rms(c)
DAV:   1    -0.394516787270E+02   -0.39452E+02   -0.63454E-01  2720   0.157E+01    0.131E+00
DAV:   2    -0.394265227565E+02    0.25156E-01   -0.10884E-01  3008   0.100E+01    0.526E-01
DAV:   3    -0.394264749084E+02    0.47848E-04   -0.34799E-03  3008   0.572E-01    0.197E-01
DAV:   4    -0.394261663693E+02    0.30854E-03   -0.12175E-04  3120   0.239E-01    0.829E-02
DAV:   5    -0.394259174378E+02    0.24893E-03   -0.46548E-05  2912   0.602E-02    0.332E-02
DAV:   6    -0.394258854790E+02    0.31959E-04   -0.16979E-06  2288   0.403E-02    0.101E-02
DAV:   7    -0.394258797594E+02    0.57195E-05   -0.79284E-07  2048   0.243E-02    0.231E-03
DAV:   8    -0.394258805657E+02   -0.80621E-06   -0.36618E-07  1712   0.983E-03
   1 F= -.39425881E+02 E0= -.39425881E+02  d E =-.277065E-17

The lowest states of the two searches for KTlZn6Ag3AuF18, in the potential:
group  atoms  Å³/atom  meV/atom
Cm        60    12.71       0.0
Cm        30    12.72       0.2
Cm        30    12.72       0.2
P1        60    12.71       0.2
C2/m      60    12.72       0.3
Cm        30    12.70       0.3
Cm        60    12.71       0.4
Pm        60    12.71       0.5
P1        60    12.70       1.0
P1        60    12.70       1.1
Cm        60    12.71       1.2
Cm        30    12.71       1.6

The lowest of them:
Cm; a 11.126, b 8.024, c 17.882, α 90.0, β 107.2, γ 90.0
K 2a 0.670 0.000 0.835
K 2a 0.168 0.000 0.834
Tl 2a 0.498 0.500 0.997
Tl 2a 0.498 0.500 0.493
Zn 4b 0.753 0.252 0.001
Zn 4b 0.416 0.247 0.829
Zn 4b 0.587 0.752 0.662
Zn 4b 0.253 0.753 0.498
Zn 4b 0.915 0.748 0.329
Zn 4b 0.087 0.254 0.167
Ag 2a 0.340 0.000 0.666
Ag 2a 0.495 0.000 0.992
Ag 2a 0.836 0.500 0.164
Ag 2a 0.157 0.500 0.343
Ag 2a 0.002 0.500 0.492
Ag 2a 0.171 0.000 0.333
Au 2a 0.339 0.500 0.664
Au 2a 0.338 0.500 0.166
F 2a 0.254 0.000 0.987
F 4b 0.183 0.799 0.587
F 4b 0.430 0.793 0.574
F 2a 0.420 0.500 0.825
F 4b 0.328 0.266 0.912
F 4b 0.583 0.252 0.914
F 2a 0.646 0.000 0.661
F 4b 0.501 0.795 0.744
F 4b 0.246 0.217 0.749
F 2a 0.237 0.500 0.505
F 2a 0.421 0.000 0.847
F 2a 0.031 0.000 0.668
F 2a 0.253 0.000 0.475
F 4b 0.177 0.792 0.088
F 4b 0.930 0.293 0.080
F 2a 0.444 0.500 0.326
F 4b 0.817 0.790 0.405
F 4b 0.078 0.742 0.418
F 2a 0.149 0.500 0.165
F 4b 0.006 0.308 0.249
F 4b 0.747 0.703 0.249
F 2a 0.231 0.500 0.001
F 2a 0.911 0.500 0.352
F 2a 0.028 0.000 0.171
K has 10 or 12 F at 2.61–3.04 Å; Tl has 12 F at 2.73–3.04 Å; Zn has 6 F at 1.98–2.15 Å; Ag has 7 to 9 F at 2.42–3.03 Å; Au has 2 F at 2.09–2.13 Å.

The lowest states of the two searches for KTlZn6Ag3Au2F19, in the potential:
group  atoms  Å³/atom  meV/atom
P1        64    14.20       0.0
P1        64    14.13       0.6
P1        64    13.67       3.2
P1        64    14.18       3.6
P1        64    14.26       3.6
P1        64    14.25       4.0
P1        64    14.10       4.1
P1        64    13.98       5.7
P1        64    14.36       5.9
P1        64    14.00       6.2
P1        64    14.27       7.8
P1        64    13.68       8.3

The lowest of them:
P1; a 9.559, b 10.247, c 10.855, α 94.4, β 112.3, γ 108.6
K 0.079 0.325 0.275
K 0.313 0.014 0.791
Tl 0.891 0.477 0.485
Tl 0.953 0.853 0.115
Zn 0.961 0.025 0.828
Zn 0.323 0.407 0.958
Zn 0.231 0.162 0.095
Zn 0.553 0.797 0.729
Zn 0.265 0.122 0.463
Zn 0.720 0.430 0.961
Zn 0.242 0.757 0.448
Zn 0.396 0.414 0.653
Zn 0.752 0.136 0.966
Zn 0.274 0.651 0.805
Zn 0.666 0.275 0.174
Zn 0.696 0.234 0.691
Ag 0.918 0.820 0.484
Ag 0.471 0.024 0.312
Ag 0.843 0.636 0.762
Ag 0.479 0.523 0.386
Ag 0.178 0.630 0.125
Ag 0.005 0.198 0.597
Au 0.792 0.949 0.283
Au 0.656 0.660 0.229
Au 0.488 0.817 0.116
Au 0.590 0.818 0.392
F 0.968 0.127 0.010
F 0.219 0.827 0.274
F 0.606 0.387 0.755
F 0.521 0.602 0.644
F 0.303 0.820 0.939
F 0.833 0.369 0.633
F 0.230 0.549 0.954
F 0.448 0.155 0.143
F 0.012 0.967 0.683
F 0.115 0.968 0.982
F 0.194 0.206 0.898
F 0.305 0.370 0.137
F 0.499 0.137 0.530
F 0.890 0.608 0.984
F 0.501 0.845 0.537
F 0.677 0.459 0.278
F 0.258 0.594 0.350
F 0.087 0.412 0.512
F 0.756 0.596 0.523
F 0.763 0.123 0.143
F 0.051 0.625 0.691
F 0.298 0.457 0.773
F 0.581 0.226 0.963
F 0.201 0.931 0.501
F 0.309 0.743 0.648
F 0.348 0.336 0.464
F 0.849 0.408 0.147
F 0.593 0.003 0.802
F 0.029 0.109 0.389
F 0.558 0.478 0.015
F 0.004 0.648 0.406
F 0.823 0.302 0.892
F 0.829 0.116 0.704
F 0.283 0.210 0.644
F 0.228 0.105 0.264
F 0.790 0.848 0.813
F 0.516 0.733 0.887
F 0.761 0.256 0.367
K has 7 or 9 F at 2.52–3.05 Å; Tl has 5 or 7 F at 2.11–3.03 Å; Zn has 5 or 6 F at 1.90–2.21 Å; Ag has 4 to 6 F at 2.21–2.80 Å; Au has 1 or 2 F at 2.07–2.52 Å.

The lowest states of the two searches for KTlZn5Ag2AuF15, in the potential:
group  atoms  Å³/atom  meV/atom
Cm        50    12.80       0.0
C2/m      50    12.79       0.3
Cm        50    12.79       0.5
P1        50    12.78       0.5
P1        50    12.78       0.5
Cm        50    12.80       0.8
Cm        50    12.80       0.9
Cm        50    12.79       1.0
P1        50    12.81       1.1
Cm        50    12.81       1.1
Cm        50    12.80       1.2
Cm        50    12.80       1.3

The lowest of them:
Cm; a 18.064, b 8.062, c 8.787, α 90.0, β 90.3, γ 90.0
K 2a 0.318 0.500 0.816
K 2a 0.222 0.000 0.221
Tl 2a 0.318 0.000 0.816
Tl 2a 0.417 0.000 0.412
Zn 4b 0.069 0.752 0.316
Zn 4b 0.370 0.255 0.117
Zn 4b 0.166 0.254 0.919
Zn 4b 0.471 0.745 0.715
Zn 4b 0.266 0.746 0.516
Ag 2a 0.224 0.500 0.219
Ag 2a 0.017 0.000 0.010
Ag 2a 0.121 0.500 0.621
Ag 2a 0.413 0.500 0.415
Au 2a 0.017 0.500 0.011
Au 2a 0.120 0.000 0.623
F 2a 0.173 0.500 0.957
F 4b 0.026 0.699 0.520
F 2a 0.083 0.000 0.392
F 4b 0.115 0.809 0.116
F 4b 0.468 0.299 0.233
F 2a 0.058 0.500 0.238
F 2a 0.165 0.000 0.851
F 4b 0.317 0.240 0.314
F 2a 0.350 0.500 0.123
F 4b 0.421 0.291 0.920
F 4b 0.266 0.233 0.015
F 2a 0.371 0.000 0.113
F 4b 0.370 0.239 0.618
F 4b 0.068 0.752 0.820
F 4b 0.215 0.291 0.713
F 4b 0.170 0.297 0.399
F 2a 0.473 0.000 0.781
F 2a 0.465 0.500 0.675
F 2a 0.263 0.000 0.512
F 2a 0.286 0.500 0.508
K has 11 or 12 F at 2.63–3.01 Å; Tl has 11 or 12 F at 2.72–3.12 Å; Zn has 6 F at 1.97–2.15 Å; Ag has 8 or 9 F at 2.43–3.01 Å; Au has 2 F at 2.13–2.17 Å.

The lowest states of the two searches for KTlZn5Ag3AuF16, in the potential:
group  atoms  Å³/atom  meV/atom
P1        54    13.08       0.0
P1        54    13.09       0.3
P-1       54    13.26       0.7
P1        54    13.28       1.0
P1        54    13.11       2.0
P1        54    13.17       3.3
Cc        54    13.03       5.7
P1        54    13.10       7.9
P1        54    13.10       8.6
P1        54    13.16       8.8
P1        54    13.07       9.5
P1        54    13.07       9.7

The lowest of them:
P1; a 5.572, b 5.573, c 23.049, α 83.5, β 83.5, γ 89.4
K 0.114 0.616 0.737
K 0.053 0.555 0.913
Tl 0.180 0.681 0.556
Tl 0.825 0.330 0.456
Zn 0.084 0.086 0.825
Zn 0.003 0.004 0.002
Zn 0.162 0.167 0.647
Zn 0.336 0.349 0.349
Zn 0.420 0.426 0.176
Zn 0.584 0.585 0.825
Zn 0.501 0.505 0.002
Zn 0.666 0.664 0.647
Zn 0.842 0.843 0.349
Zn 0.921 0.925 0.176
Ag 0.459 0.963 0.090
Ag 0.388 0.893 0.259
Ag 0.613 0.115 0.738
Ag 0.967 0.470 0.088
Ag 0.877 0.383 0.265
Ag 0.554 0.055 0.913
Au 0.315 0.823 0.445
Au 0.525 0.027 0.523
F 0.136 0.282 0.564
F 0.992 0.074 0.913
F 0.515 0.022 0.364
F 0.810 0.311 0.811
F 0.305 0.365 0.824
F 0.865 0.366 0.670
F 0.025 0.149 0.353
F 0.355 0.489 0.641
F 0.719 0.224 0.158
F 0.432 0.333 0.262
F 0.179 0.097 0.735
F 0.232 0.383 0.432
F 0.217 0.130 0.175
F 0.210 0.293 0.003
F 0.411 0.516 0.089
F 0.705 0.208 0.016
F 0.780 0.638 0.564
F 0.572 0.493 0.913
F 0.141 0.647 0.326
F 0.360 0.861 0.839
F 0.863 0.807 0.824
F 0.479 0.981 0.633
F 0.643 0.533 0.352
F 0.988 0.856 0.641
F 0.118 0.623 0.191
F 0.829 0.939 0.262
F 0.595 0.681 0.735
F 0.877 0.737 0.432
F 0.625 0.721 0.175
F 0.791 0.712 0.003
F 0.012 0.913 0.089
F 0.301 0.803 0.984
K has 10 F at 2.62–2.91 Å; Tl has 2 or 4 F at 2.22–2.44 Å; Zn has 6 F at 1.98–2.08 Å; Ag has 4 to 6 F at 2.29–2.85 Å; Au has 3 F at 2.24–2.72 Å; Tl–Au contacts of 2.62–2.63 Å.

The lowest states of the two searches for KTlZn4Ag2AuF13, in the potential:
group  atoms  Å³/atom  meV/atom
Cm        44    13.57       0.0
Cm        44    13.56       0.1
P1        44    13.28       2.1
P1        44    13.29       2.4
P1        44    13.28       2.6
Cm        44    13.61       2.8
Cm        44    13.90       3.3
Cm        44    13.85       3.4
Cm        44    13.59       4.0
P1        44    13.35       4.9
P1        44    13.40       5.2
P1        44    13.42       5.5

The lowest of them:
Cm; a 8.075, b 7.931, c 18.676, α 90.0, β 93.4, γ 90.0
K 2a 0.602 0.500 0.001
K 2a 0.102 0.500 0.001
Tl 2a 0.635 0.500 0.224
Tl 2a 0.136 0.500 0.221
Zn 4b 0.809 0.751 0.683
Zn 4b 0.869 0.749 0.109
Zn 4b 0.901 0.750 0.333
Zn 4b 0.842 0.752 0.892
Ag 2a 0.055 0.500 0.584
Ag 2a 0.572 0.500 0.788
Ag 2a 0.167 0.500 0.431
Ag 2a 0.076 0.500 0.786
Au 4b 0.103 0.808 0.510
F 4b 0.058 0.283 0.682
F 4b 0.827 0.807 0.787
F 2a 0.324 0.500 0.908
F 2a 0.868 0.500 0.111
F 4b 0.885 0.746 0.222
F 4b 0.907 0.792 0.442
F 2a 0.316 0.500 0.656
F 2a 0.911 0.500 0.345
F 4b 0.093 0.775 0.890
F 4b 0.151 0.259 0.337
F 4b 0.856 0.733 0.000
F 4b 0.119 0.250 0.107
F 4b 0.798 0.681 0.578
F 2a 0.369 0.500 0.105
F 2a 0.791 0.500 0.710
F 2a 0.395 0.500 0.326
F 2a 0.869 0.500 0.879
K has 12 F at 2.58–3.22 Å; Tl has 12 F at 2.78–3.07 Å; Zn has 6 F at 1.97–2.10 Å; Ag has 5 to 9 F at 2.36–2.93 Å; Au has 2 F at 1.97 Å.

The lowest states of the two searches for KTlZn6Ag2Au2F18, in the potential:
group  atoms  Å³/atom  meV/atom
P1        60    14.19       0.0
P1        60    14.24       0.3
P1        60    14.22       0.5
P1        60    14.23       0.8
P1        60    14.20       0.9
P1        60    14.16       1.9
Pc        60    12.75       9.9
P1        60    12.76      10.2
P1        60    12.76      10.3
P1        60    12.76      10.4
P1        60    12.76      10.5
P1        60    12.77      10.5

The lowest of them:
P1; a 7.667, b 10.043, c 12.641, α 112.8, β 106.6, γ 90.5
K 0.437 0.477 0.803
K 0.805 0.893 0.003
Tl 0.996 0.178 0.643
Tl 0.101 0.295 0.206
Zn 0.301 0.380 0.010
Zn 0.695 0.386 0.022
Zn 0.929 0.528 0.846
Zn 0.083 0.692 0.179
Zn 0.594 0.706 0.677
Zn 0.110 0.675 0.682
Zn 0.250 0.870 0.509
Zn 0.419 0.029 0.842
Zn 0.920 0.032 0.329
Zn 0.392 0.050 0.332
Zn 0.585 0.196 0.174
Zn 0.743 0.374 0.500
Ag 0.280 0.848 0.008
Ag 0.443 0.570 0.356
Ag 0.267 0.377 0.492
Ag 0.925 0.553 0.361
Au 0.563 0.745 0.159
Au 0.928 0.936 0.657
Au 0.639 0.079 0.632
Au 0.895 0.158 0.840
F 0.448 0.248 0.897
F 0.212 0.284 0.631
F 0.131 0.393 0.869
F 0.159 0.214 0.005
F 0.498 0.033 0.009
F 0.815 0.213 0.015
F 0.766 0.411 0.894
F 0.255 0.529 0.152
F 0.018 0.678 0.011
F 0.543 0.359 0.124
F 0.505 0.542 0.026
F 0.883 0.533 0.160
F 0.984 0.492 0.533
F 0.348 0.616 0.665
F 0.474 0.773 0.546
F 0.571 0.519 0.530
F 0.851 0.384 0.672
F 0.136 0.630 0.822
F 0.075 0.761 0.553
F 0.607 0.905 0.804
F 0.326 0.027 0.678
F 0.715 0.636 0.808
F 0.856 0.740 0.678
F 0.214 0.884 0.810
F 0.263 0.861 0.207
F 0.629 0.950 0.290
F 0.814 0.119 0.206
F 0.913 0.842 0.204
F 0.170 0.701 0.347
F 0.412 0.987 0.467
F 0.374 0.129 0.204
F 0.870 0.195 0.463
F 0.680 0.375 0.334
F 0.035 0.971 0.463
F 0.155 0.135 0.343
F 0.524 0.235 0.462
K has 6 or 7 F at 2.44–2.93 Å; Tl has 3 or 6 F at 2.04–3.00 Å; Zn has 5 or 6 F at 1.93–2.22 Å; Ag has 5 or 6 F at 2.38–2.85 Å; Au has 1 to 3 F at 2.02–2.64 Å; Tl–Au contacts of 2.56 Å.
